# HSE06 under pressure for F1-1: Sr3Sn2Mo7O28

Its self-consistent runs, the preliminary ones and those for corrections included. Energies and band edges depend on the cutoff and k-points, and different programs and functionals share no zero. A gap that is reported also takes in k-points off these meshes
| Program | Functional | Cutoff (eV) | Cell | Å³/atom | k-points | Energy (eV) | Band edges on its mesh (eV) | Pressure (GPa) | Largest force (eV/Å) |
| --- | --- | --- | --- | --- | --- | --- | --- | --- | --- |
| Our DFT code | r2scan+rvv10 | 500 | Sr3Sn2Mo7O28 | 12.855 | 42 | −73428.58196 | 7.2381 10.0576 | −0.106 | 0.0025 |
| Our DFT code | r2scan+rvv10 | 500 | Sr3Sn2Mo7O28 | 12.984 | 42 | −73428.54674 | 7.1031 9.9286 | −1.139 | 0.0005 |
| Our DFT code | r2scan+rvv10 | 500 | Sr3Sn2Mo7O28 | 12.984 | 42 | −73428.55095 | 7.0943 9.9193 | −1.029 | 0.0018 |
| Our DFT code | r2scan+rvv10 | 500 | Sr3Sn2Mo7O28 | 12.984 | 42 | −73428.55224 | 7.1185 9.9261 | −1.065 | 0.0024 |
| Our DFT code | r2scan+rvv10 | 500 | Sr3Sn2Mo7O28 | 12.855 | 42 | −73428.57416 | 7.2392 10.0616 | −0.100 | 0.0011 |
| Our DFT code | r2scan+rvv10 | 500 | Sr3Sn2Mo7O28 | 12.855 | 42 | −73428.57117 | 7.2308 10.0559 | −0.110 | 0.0010 |
| Our DFT code | r2scan+rvv10 | 500 | Sr3Sn2Mo7O28 | 12.855 | 42 | −73428.57134 | 7.2350 10.0572 | −0.110 | 0.0016 |
| Our DFT code | r2scan+rvv10 | 500 | Sr3Sn2Mo7O28 | 12.600 | 42 | −73428.52182 | 7.5051 10.3269 | 2.046 | 0.0019 |
| Our DFT code | r2scan+rvv10 | 500 | Sr3Sn2Mo7O28 | 13.114 | 42 | −73428.51166 | 6.9731 9.7928 | −2.016 | 0.0016 |
| Our DFT code | r2scan+rvv10 | 500 | Sr3Sn2Mo7O28 | 12.600 | 42 | −73428.52191 | 7.5046 10.3268 | 2.044 | 0.0018 |
| Our DFT code | r2scan+rvv10 | 500 | Sr3Sn2Mo7O28 | 13.114 | 42 | −73428.51164 | 6.9738 9.7928 | −2.016 | 0.0017 |
| Our DFT code | hse06 | 500 | Sr3Sn2Mo7O28 | 12.855 | 7 | −73296.88943 | 6.5035 10.3734 |  |  |
| Our DFT code | r2scan+rvv10 | 500 | Sr3Sn2Mo7O28 | 12.600 | 10 | −73428.52188 | 7.5046 10.3469 |  |  |
| Our DFT code | r2scan+rvv10 | 500 | Sr3Sn2Mo7O28 | 12.855 | 10 | −73428.58192 | 7.2381 10.0773 |  |  |
| Our DFT code | r2scan+rvv10 | 500 | Sr3Sn2Mo7O28 | 13.114 | 10 | −73428.51156 | 6.9738 9.8132 |  |  |
| Our DFT code | hse06 | 500 | Sr3Sn2Mo7O28 | 12.600 | 7 | −73296.75568 | 6.7674 10.6558 |  |  |
| Our DFT code | hse06 | 500 | Sr3Sn2Mo7O28 | 12.855 | 7 | −73296.90841 | 6.5030 10.3891 |  |  |
| Our DFT code | hse06 | 500 | Sr3Sn2Mo7O28 | 13.114 | 7 | −73296.93589 | 6.2405 10.1278 |  |  |
